# Thermodynamic integration for F1-1: DyZnBi2Cl11

Its self-consistent runs, the preliminary ones and those for corrections included. Energies and band edges depend on the cutoff and k-points, and different programs and functionals share no zero
| Program | Functional | Cutoff (eV) | Cell | Å³/atom | k-points | Energy (eV) | Pressure (GPa) | Largest force (eV/Å) |
| --- | --- | --- | --- | --- | --- | --- | --- | --- |
| VASP | r2scan+rvv10 (4f in the core) | 600 | Dy4Bi8Zn4Cl44 | 25.994 | 4 | −973.75159 | 0.058 | 0.0261 |
| VASP | r2scan+rvv10 (4f in the core) | 600 | Dy8Bi16Zn8Cl88 | 30.837 | 2 | −1912.90650 | −0.640 | 3.2806 |
| VASP | r2scan+rvv10 (4f in the core) | 600 | Dy8Bi16Zn8Cl88 | 31.658 | 2 | −1905.52448 | −0.007 | 3.8714 |
| VASP | r2scan+rvv10 (4f in the core) | 600 | Dy8Bi16Zn8Cl88 | 31.750 | 2 | −1893.18682 | −0.207 | 6.4979 |
| VASP | r2scan+rvv10 (4f in the core) | 600 | Dy8Bi16Zn8Cl88 | 26.315 | 2 | −1942.13676 | −0.002 | 1.5875 |
| VASP | r2scan+rvv10 (4f in the core) | 600 | Dy8Bi16Zn8Cl88 | 34.519 | 2 | −1890.83328 | −0.026 | 4.6750 |
| VASP | r2scan+rvv10 (4f in the core) | 600 | Dy8Bi16Zn8Cl88 | 32.171 | 2 | −1897.93363 | −0.576 | 5.5261 |
| VASP | r2scan+rvv10 (4f in the core) | 600 | Dy8Bi16Zn8Cl88 | 31.399 | 2 | −1912.26501 | −0.530 | 3.0090 |
| VASP | r2scan+rvv10 (4f in the core) | 600 | Dy8Bi16Zn8Cl88 | 28.464 | 2 | −1926.28046 | −0.569 | 2.8328 |
| VASP | r2scan+rvv10 (4f in the core) | 600 | Dy8Bi16Zn8Cl88 | 34.858 | 2 | −1902.21860 | −0.932 | 4.8954 |
| VASP | r2scan+rvv10 (4f in the core) | 600 | Dy8Bi16Zn8Cl88 | 28.622 | 2 | −1931.84743 | −0.720 | 2.9056 |
| VASP | r2scan+rvv10 (4f in the core) | 600 | Dy8Bi16Zn8Cl88 | 26.870 | 2 | −1940.49145 | −0.041 | 1.8627 |
| VASP | r2scan+rvv10 (4f in the core) | 600 | Dy8Bi16Zn8Cl88 | 27.059 | 2 | −1935.45737 | −0.648 | 3.0055 |
| VASP | r2scan+rvv10 (4f in the core) | 600 | Dy8Bi16Zn8Cl88 | 35.529 | 2 | −1883.03626 | 0.338 | 5.6347 |
